# A search for the first reaction for S11: Lu3B8Sb5O24

Its self-consistent runs, the preliminary ones and those for corrections included. Energies and band edges depend on the cutoff and k-points, and different programs and functionals share no zero
| Program | Functional | Cutoff (eV) | Cell | Å³/atom | k-points | Energy (eV) | Pressure (GPa) | Largest force (eV/Å) |
| --- | --- | --- | --- | --- | --- | --- | --- | --- |
| VASP | r2scan+rvv10 (spin) | 500 | Sb8O12 | 16.799 | 8 | −300.57746 |  | 0.0768 |
| VASP | r2scan+rvv10 | 600 | Sb8O12 | 16.336 | 6 | −300.61835 | 0.066 | 0.0153 |
| VASP | r2scan+rvv10 | 600 | Sb8O12 | 16.336 | 18 | −300.62714 | 0.058 | 0.0168 |
| VASP | r2scan+rvv10 (spin) | 500 | Lu12B20O48 | 9.002 | 4 | −1126.08541 |  | 0.2871 |
| VASP | r2scan+rvv10 | 600 | Lu12B20O48 | 9.015 | 3 | −1126.11354 | 0.077 | 0.0192 |
| VASP | r2scan+rvv10 | 600 | Lu12B20O48 | 9.015 | 14 | −1126.11597 | 0.380 | 0.0177 |
| VASP | r2scan+rvv10 (spin) | 500 | B3Sb1O6 | 11.191 | 17 | −104.93920 |  | 0.0986 |
| VASP | r2scan+rvv10 | 600 | B3Sb1O6 | 10.706 | 12 | −104.98718 | −0.053 | 0.0099 |
| VASP | r2scan+rvv10 | 600 | B3Sb1O6 | 10.706 | 57 | −104.98760 | −0.067 | 0.0105 |
| VASP | r2scan+rvv10 (spin) | 500 | Sb8O12 | 18.829 | 3 | −300.31503 |  | 0.0117 |
| VASP | r2scan+rvv10 | 600 | Sb8O12 | 17.200 | 3 | −300.48100 | −0.006 | 0.0084 |
| VASP | r2scan+rvv10 | 600 | Sb8O12 | 17.200 | 8 | −300.53118 | −0.085 | 0.0261 |
| VASP | r2scan+rvv10 | 600 | C1O2 | 650.000 | 1 | −25.19194 | −0.000 | 0.0065 |
| VASP | r2scan+rvv10 | 600 | C1O2 | 650.000 | 1 | −25.19194 | −0.000 | 0.0066 |
| VASP | r2scan+rvv10 (spin) | 500 | C4O8 | 17.268 | 4 | −101.83379 |  | 0.3835 |
| VASP | r2scan+rvv10 | 600 | C4O8 | 13.412 | 4 | −102.13509 | −0.075 | 0.0238 |
| VASP | r2scan+rvv10 | 600 | C4O8 | 13.446 | 4 | −102.13466 | −0.008 | 0.0006 |
| VASP | r2scan+rvv10 | 600 | C4O8 | 13.446 | 15 | −102.13500 | −0.185 | 0.0004 |
| VASP | r2scan+rvv10 (spin) | 500 | C4O8 | 14.733 | 6 | −102.00402 |  | 0.3249 |
| VASP | r2scan+rvv10 | 600 | C4O8 | 13.441 | 4 | −102.13432 | −0.039 | 0.0099 |
| VASP | r2scan+rvv10 | 600 | C4O8 | 13.441 | 15 | −102.13514 | −0.208 | 0.0097 |
| VASP | r2scan+rvv10 (spin) | 500 | C2O4 | 14.759 | 18 | −50.96311 |  | 0.3321 |
| VASP | r2scan+rvv10 | 600 | C2O4 | 13.429 | 15 | −51.01568 | −0.078 | 0.0307 |
| VASP | r2scan+rvv10 | 600 | C2O4 | 13.429 | 60 | −51.01582 | −0.232 | 0.0301 |
| VASP | r2scan+rvv10 (spin) | 500 | Sb4O8 | 12.907 | 13 | −166.10136 |  | 0.0463 |
| VASP | r2scan+rvv10 | 600 | Sb4O8 | 12.703 | 12 | −166.12625 | 0.141 | 0.0151 |
| VASP | r2scan+rvv10 | 600 | Sb4O8 | 12.703 | 42 | −166.12320 | 0.115 | 0.0170 |
| VASP | r2scan+rvv10 (spin) | 500 | Lu4C6O18 | 13.081 | 4 | −379.37252 |  | 0.1922 |
| VASP | r2scan+rvv10 | 600 | Lu4C6O18 | 12.977 | 3 | −379.47541 | −0.041 | 0.0267 |
| VASP | r2scan+rvv10 | 600 | Lu4C6O18 | 12.977 | 8 | −379.47604 | −0.178 | 0.0263 |
